# A shear to the peak of the stress for F1-1: Ti6Sn2PbBr36

Its self-consistent runs, the preliminary ones and those for corrections included. Energies and band edges depend on the cutoff and k-points, and different programs and functionals share no zero. A gap that is reported also takes in k-points off these meshes
| Program | Functional | Cutoff (eV) | Cell | Å³/atom | k-points | Energy (eV) | Band edges on its mesh (eV) | Pressure (GPa) | Largest force (eV/Å) |
| --- | --- | --- | --- | --- | --- | --- | --- | --- | --- |
| Our DFT code | r2scan+rvv10 | 500 | Pb1Ti6Sn2Br36 | 34.352 | 5 | −139556.12419 | 0.9771 2.9370 | 0.000 | 0.0006 |
| Our DFT code | r2scan+rvv10 | 500 | Pb1Ti6Sn2Br36 | 34.352 | 11 | −139556.12438 | 0.9874 2.9372 | −0.000 | 0.0006 |
| Our DFT code | r2scan+rvv10 | 500 | Pb1Ti6Sn2Br36 | 34.352 | 7 | −139556.11933 | 0.9813 2.9413 | 0.003 | 0.0007 |
| Our DFT code | r2scan+rvv10 | 500 | Pb1Ti6Sn2Br36 | 34.696 | 7 | −139556.11255 | 0.8859 2.8503 | −0.074 | 0.0020 |
| Our DFT code | r2scan+rvv10 | 500 | Pb1Ti6Sn2Br36 | 34.696 | 7 | −139556.11246 | 0.8897 2.8509 | −0.074 | 0.0019 |
| Our DFT code | r2scan+rvv10 | 500 | Pb1Ti6Sn2Br36 | 34.696 | 7 | −139556.11267 | 0.8802 2.8482 | −0.081 | 0.0014 |
| Our DFT code | r2scan+rvv10 | 500 | Pb1Ti6Sn2Br36 | 34.352 | 7 | −139556.11702 | 0.9772 2.9439 | 0.007 | 0.0010 |
| Our DFT code | r2scan+rvv10 | 500 | Pb1Ti6Sn2Br36 | 34.352 | 7 | −139556.11655 | 0.9903 2.9415 | 0.005 | 0.0010 |
| Our DFT code | r2scan+rvv10 | 500 | Pb1Ti6Sn2Br36 | 34.364 | 7 | −139556.11934 | 0.9780 2.9381 | 0.000 | 0.0013 |
| Our DFT code | r2scan+rvv10 | 500 | Pb1Ti6Sn2Br36 | 34.401 | 7 | −139556.04594 | 0.9989 2.9322 | 0.035 | 0.0005 |
| Our DFT code | r2scan+rvv10 | 500 | Pb1Ti6Sn2Br36 | 34.554 | 7 | −139556.04719 | 0.9527 2.8908 | −0.004 | 0.0002 |
| Our DFT code | r2scan+rvv10 | 500 | Pb1Ti6Sn2Br36 | 34.536 | 7 | −139556.04719 | 0.9579 2.8956 | −0.000 | 0.0004 |
| Our DFT code | r2scan+rvv10 | 500 | Pb1Ti6Sn2Br36 | 34.763 | 7 | −139555.84209 | 0.9396 2.8477 | 0.071 | 0.0007 |
| Our DFT code | r2scan+rvv10 | 500 | Pb1Ti6Sn2Br36 | 35.060 | 7 | −139555.84737 | 0.8494 2.7690 | −0.004 | 0.0004 |
| Our DFT code | r2scan+rvv10 | 500 | Pb1Ti6Sn2Br36 | 35.043 | 7 | −139555.84734 | 0.8548 2.7731 | −0.000 | 0.0010 |
| Our DFT code | r2scan+rvv10 | 500 | Pb1Ti6Sn2Br36 | 35.549 | 7 | −139555.59793 | 0.7478 2.6632 | 0.046 | 0.0006 |
| Our DFT code | r2scan+rvv10 | 500 | Pb1Ti6Sn2Br36 | 35.749 | 7 | −139555.60031 | 0.6900 2.6123 | −0.001 | 0.0003 |
| Our DFT code | r2scan+rvv10 | 500 | Pb1Ti6Sn2Br36 | 36.449 | 7 | −139555.37679 | 0.5229 2.4581 | 0.002 | 0.0007 |
| Our DFT code | r2scan+rvv10 | 500 | Pb1Ti6Sn2Br36 | 36.470 | 7 | −139555.37830 | 0.5170 2.4539 | −0.002 | 0.0003 |
| Our DFT code | r2scan+rvv10 | 500 | Pb1Ti6Sn2Br36 | 36.110 | 7 | −139555.48325 | 0.6033 2.5329 | 0.000 | 0.0005 |
| Our DFT code | r2scan+rvv10 | 500 | Pb1Ti6Sn2Br36 | 35.929 | 7 | −139555.54054 | 0.6468 2.5724 | 0.000 | 0.0004 |
